# A search for the easiest sulfiding for F1-1: Ga2Ir3Pb3O12

Its self-consistent runs, the preliminary ones and those for corrections included. Energies and band edges depend on the cutoff and k-points, and different programs and functionals share no zero
| Program | Functional | Cutoff (eV) | Cell | Å³/atom | k-points | Energy (eV) | Pressure (GPa) | Largest force (eV/Å) |
| --- | --- | --- | --- | --- | --- | --- | --- | --- |
| VASP | r2scan+rvv10 (spin) | 500 | Ga4O6 | 10.505 | 20 | −99.73095 |  | 0.1002 |
| VASP | r2scan+rvv10 | 600 | Ga4O6 | 10.472 | 13 | −99.74657 | 0.013 | 0.0109 |
| VASP | r2scan+rvv10 | 600 | Ga4O6 | 10.472 | 58 | −99.75135 | 0.030 | 0.0109 |
| VASP | r2scan+rvv10 (spin) | 500 | Pb2O2 | 21.230 | 15 | −127.69111 |  | 0.1246 |
| VASP | r2scan+rvv10 | 600 | Pb2O2 | 19.862 | 9 | −127.71699 | 0.053 | 0.0000 |
| VASP | r2scan+rvv10 | 600 | Pb2O2 | 19.862 | 39 | −127.71954 | 0.024 | 0.0107 |
| VASP | r2scan+rvv10 (spin) | 500 | Ir4O13Pb4 | 12.947 | 3 | −532.26070 |  | 0.1254 |
| VASP | r2scan+rvv10 | 600 | Ir4O13Pb4 | 12.829 | 4 | −532.34025 | 0.008 | 0.0114 |
| VASP | r2scan+rvv10 (spin) | 500 | Ir4O13Pb4 | 12.829 | 8 | −532.23381 |  | 0.2208 |
| VASP | r2scan+rvv10 | 500 | Ir4O13Pb4 | 12.829 | 8 | −532.23381 |  | 0.2186 |
| VASP | r2scan+rvv10 (spin) | 500 | Ir4O13Pb4 | 12.829 | 13 | −532.23249 |  | 0.2199 |
| VASP | r2scan+rvv10 | 600 | Ir4O13Pb4 | 12.829 | 16 | −532.28317 | −0.235 | 0.1901 |
| VASP | r2scan+rvv10 | 600 | Ir4O13Pb4 | 12.757 | 16 | −532.30745 | −0.040 | 0.0083 |
| VASP | r2scan+rvv10 | 600 | S1H2 | 650.000 | 1 | −14.82476 | −0.001 | 0.0001 |
| VASP | r2scan+rvv10 | 600 | S1H2 | 650.000 | 1 | −14.82476 | −0.001 | 0.0002 |
| VASP | r2scan+rvv10 | 600 | O1H2 | 650.000 | 1 | −15.06425 | −0.002 | 0.0013 |
| VASP | r2scan+rvv10 | 600 | O1H2 | 650.000 | 1 | −15.06427 | −0.002 | 0.0012 |
| VASP | r2scan+rvv10 (spin) | 500 | Pb4S2O10 | 15.918 | 9 | −320.42715 |  | 0.0533 |
| VASP | r2scan+rvv10 | 600 | Pb4S2O10 | 15.329 | 7 | −320.53754 | 0.003 | 0.0168 |
| VASP | r2scan+rvv10 | 600 | Pb4S2O10 | 15.329 | 31 | −320.53791 | −0.053 | 0.0181 |
| VASP | r2scan+rvv10 (spin) | 500 | Pb20S4O32 | 18.327 | 4 | −1407.28770 |  | 0.1014 |
| VASP | r2scan+rvv10 | 600 | Pb20S4O32 | 17.446 | 3 | −1407.63574 | 0.003 | 0.0162 |
| VASP | r2scan+rvv10 | 600 | Pb20S4O32 | 17.446 | 11 | −1407.64819 | −0.031 | 0.0159 |
| VASP | r2scan+rvv10 (spin) | 500 | Ir4Pb4O14 | 12.427 | 3 | −538.73867 |  | 0.0509 |
| VASP | r2scan+rvv10 | 600 | Ir4Pb4O14 | 12.234 | 3 | −538.78381 | −0.120 | 0.0265 |
| VASP | r2scan+rvv10 | 600 | Ir4Pb4O14 | 12.234 | 8 | −538.82442 | −0.092 | 0.0036 |
| VASP | r2scan+rvv10 | 600 | Ir4Pb4O14 | 12.234 | 8 | −538.82444 | −0.107 | 0.0037 |
| VASP | r2scan+rvv10 (spin) | 500 | Ir2O4 | 10.664 | 15 | −134.28902 |  | 0.1176 |
| VASP | r2scan+rvv10 | 600 | Ir2O4 | 10.547 | 24 | −134.25756 | −0.001 | 0.0048 |
| VASP | r2scan+rvv10 (spin) | 500 | Ir2O4 | 10.547 | 30 | −134.26945 |  | 0.0255 |
| VASP | r2scan+rvv10 | 500 | Ir2O4 | 10.547 | 30 | −134.26822 |  | 0.0537 |
| VASP | r2scan+rvv10 (spin) | 500 | Ir2O4 | 10.547 | 30 | −134.26822 |  | 0.0532 |
| VASP | r2scan+rvv10 (spin) | 500 | Ir4O8 | 10.547 | 33 | −268.55210 |  | 0.0338 |
| VASP | r2scan+rvv10 | 500 | Ir2O4 | 10.547 | 33 | −134.27674 |  | 0.0377 |
| VASP | r2scan+rvv10 (spin) | 600 | Ir2O4 | 10.547 | 84 | −134.27551 | −0.058 | 0.0197 |
| VASP | r2scan+rvv10 (spin) | 600 | Ir2O4 | 10.547 | 84 | −134.27551 | −0.063 | 0.0197 |
| VASP | r2scan+rvv10 (spin) | 500 | Pb6S2O12 | 16.740 | 8 | −448.09081 |  | 0.1343 |
| VASP | r2scan+rvv10 | 600 | Pb6S2O12 | 16.078 | 6 | −448.21431 | 0.042 | 0.0126 |
| VASP | r2scan+rvv10 | 600 | Pb6S2O12 | 16.078 | 22 | −448.21420 | −0.026 | 0.0126 |
